# A pull to the peak of the stress for S1: Ba5Eu2Se4O16

Its self-consistent runs, the preliminary ones and those for corrections included. Energies and band edges depend on the program, functional, cutoff and k-points. A gap that is reported also takes in k-points off these meshes. This build of our DFT code has its own zero of energy, so its totals and levels can't be compared with an earlier build's, and its gaps can differ too
| Program | Functional | Cutoff (eV) | Cell | Å³/atom | k-points | Energy (eV) | Band edges on its mesh (eV) | Pressure (GPa) | Largest force (eV/Å) |
| --- | --- | --- | --- | --- | --- | --- | --- | --- | --- |
| Our DFT code | r2scan+rvv10 (spin) | 500 | Ba10Eu4Se8O32 | 17.607 | 6 | −367.99183 | −3.4769 −3.3390 | −0.562 | 0.1726 |
| Our DFT code | r2scan+rvv10 (spin) | 500 | Ba10Eu4Se8O32 | 17.492 | 11 | −368.00596 | −3.4601 −3.3192 | 0.001 | 0.0038 |
| Our DFT code | r2scan+rvv10 (spin) | 500 | Ba10Eu4Se8O32 | 17.492 | 22 | −368.00596 | −3.4596 −3.3205 | 0.001 | 0.0037 |
| Our DFT code | r2scan+rvv10 (spin) | 500 | Ba10Eu4Se8O32 | 17.492 | 18 | −368.00601 | −3.4603 −3.3192 | 0.001 | 0.0037 |
| Our DFT code | r2scan+rvv10 (spin) | 500 | Ba10Eu4Se8O32 | 17.568 | 14 | −367.98259 | −3.4750 −3.3506 | −0.323 | 0.0015 |
| Our DFT code | r2scan+rvv10 (spin) | 500 | Ba10Eu4Se8O32 | 17.763 | 14 | −367.94503 | −3.5572 −3.4150 | −0.898 | 0.0023 |
| Our DFT code | r2scan+rvv10 (spin) | 500 | Ba10Eu4Se8O32 | 17.723 | 14 | −367.96604 | −3.4872 −3.3671 | −0.590 | 0.0010 |
| Our DFT code | r2scan+rvv10 (spin) | 500 | Ba10Eu4Se8O32 | 17.567 | 14 | −367.97125 | −3.4718 −3.3474 | −0.287 | 0.0011 |
| Our DFT code | r2scan+rvv10 (spin) | 500 | Ba10Eu4Se8O32 | 17.547 | 14 | −367.98312 | −3.4646 −3.3422 | −0.251 | 0.0011 |
| Our DFT code | r2scan+rvv10 (spin) | 500 | Ba10Eu4Se8O32 | 17.701 | 14 | −367.67577 | −3.5303 −3.4217 | −0.802 | 0.0023 |
| Our DFT code | r2scan+rvv10 (spin) | 500 | Ba10Eu4Se8O32 | 17.738 | 14 | −367.68430 | −3.5542 −3.5030 | −0.893 | 0.0013 |
| Our DFT code | r2scan+rvv10 (spin) | 500 | Ba10Eu4Se8O32 | 17.738 | 26 | −367.68439 | −3.5521 −3.5037 | −0.893 | 0.0012 |
| Our DFT code | r2scan+rvv10 (spin) | 500 | Ba10Eu4Se8O32 | 17.741 | 26 | −367.68452 | −3.5522 −3.5039 | −0.894 | 0.0014 |
| Our DFT code | r2scan+rvv10 (spin) | 500 | Ba10Eu4Se8O32 | 17.734 | 26 | −367.68455 | −3.5501 −3.5015 | −0.877 | 0.0013 |
| Our DFT code | r2scan+rvv10 (spin) | 500 | Ba10Eu4Se8O32 | 17.958 | 26 | −366.87425 | −3.7651 −3.6442 | −1.272 | 0.0011 |
| Our DFT code | r2scan+rvv10 (spin) | 500 | Ba10Eu4Se8O32 | 18.044 | 14 | −366.88690 | −3.8003 −3.6040 | −1.464 | 0.0010 |
| Our DFT code | r2scan+rvv10 (spin) | 500 | Ba10Eu4Se8O32 | 18.330 | 14 | −365.82501 | −3.7924 −3.7899 | −1.081 | 0.0052 |
| Our DFT code | r2scan+rvv10 (spin) | 500 | Ba10Eu4Se8O32 | 18.330 | 26 | −365.82492 | −3.7918 −3.7901 | −1.081 | 0.0051 |
| Our DFT code | r2scan+rvv10 (spin) | 500 | Ba10Eu4Se8O32 | 18.441 | 26 | −365.83462 | −3.7829 −3.7758 | −1.329 | 0.0095 |
| Our DFT code | r2scan+rvv10 (spin) | 500 | Ba10Eu4Se8O32 | 18.457 | 26 | −365.83466 | −3.7800 −3.7724 | −1.352 | 0.0043 |
| Our DFT code | r2scan+rvv10 (spin) | 500 | Ba10Eu4Se8O32 | 17.892 | 26 | −367.32711 | −3.6628 −3.5818 | −1.227 | 0.0006 |
| Our DFT code | r2scan+rvv10 (spin) | 500 | Ba10Eu4Se8O32 | 18.253 | 14 | −366.36613 | −3.9074 −3.7180 | −1.757 | 0.0091 |
| Our DFT code | r2scan+rvv10 (spin) | 500 | Ba10Eu4Se8O32 | 18.210 | 14 | −366.36837 | −3.9068 −3.7081 | −1.626 | 0.0069 |
| Our DFT code | r2scan+rvv10 (spin) | 500 | Ba10Eu4Se8O32 | 18.128 | 14 | −366.63425 | −3.8549 −3.6548 | −1.557 | 0.0045 |
| Our DFT code | r2scan+rvv10 (spin) | 500 | Ba10Eu4Se8O32 | 18.334 | 14 | −366.09071 | −3.9508 −3.7696 | −1.806 | 0.0074 |
| Our DFT code | r2scan+rvv10 (spin) | 500 | Ba10Eu4Se8O32 | 18.293 | 14 | −366.09254 | −3.9492 −3.7606 | −1.664 | 0.0081 |
